# A shear to the peak of the stress for S1: LiSn2Pd2Cl9

Its self-consistent runs, the preliminary ones and those for corrections included. Energies and band edges depend on the cutoff and k-points, and different programs and functionals share no zero. A gap that is reported also takes in k-points off these meshes
| Program | Functional | Cutoff (eV) | Cell | Å³/atom | k-points | Energy (eV) | Band edges on its mesh (eV) | Pressure (GPa) | Largest force (eV/Å) |
| --- | --- | --- | --- | --- | --- | --- | --- | --- | --- |
| Our DFT code | r2scan+rvv10 | 500 | Li1Pd2Sn2Cl9 | 26.284 | 18 | −36007.27089 | 3.4637 4.8568 | −0.000 | 0.0035 |
| Our DFT code | r2scan+rvv10 | 500 | Li1Pd2Sn2Cl9 | 26.284 | 62 | −36007.27090 | 3.4636 4.8568 | −0.000 | 0.0035 |
| Our DFT code | r2scan+rvv10 | 500 | Li1Pd2Sn2Cl9 | 26.284 | 26 | −36007.27042 | 3.4622 4.8712 | 0.003 | 0.0016 |
| Our DFT code | r2scan+rvv10 | 500 | Li1Pd2Sn2Cl9 | 26.547 | 26 | −36007.26792 | 3.3181 4.7645 | −0.115 | 0.0013 |
| Our DFT code | r2scan+rvv10 | 500 | Li1Pd2Sn2Cl9 | 26.547 | 26 | −36007.26745 | 3.3615 4.7610 | −0.128 | 0.0007 |
| Our DFT code | r2scan+rvv10 | 500 | Li1Pd2Sn2Cl9 | 26.547 | 26 | −36007.26863 | 3.3576 4.7662 | −0.092 | 0.0011 |
| Our DFT code | r2scan+rvv10 | 500 | Li1Pd2Sn2Cl9 | 26.284 | 26 | −36007.26962 | 3.4667 4.8776 | 0.005 | 0.0017 |
| Our DFT code | r2scan+rvv10 | 500 | Li1Pd2Sn2Cl9 | 26.284 | 26 | −36007.26938 | 3.4602 4.8751 | 0.019 | 0.0010 |
| Our DFT code | r2scan+rvv10 | 500 | Li1Pd2Sn2Cl9 | 26.284 | 26 | −36007.27049 | 3.4623 4.8714 | −0.000 | 0.0022 |
| Our DFT code | r2scan+rvv10 | 500 | Li1Pd2Sn2Cl9 | 26.282 | 26 | −36007.26539 | 3.4578 4.8821 | 0.015 | 0.0010 |
| Our DFT code | r2scan+rvv10 | 500 | Li1Pd2Sn2Cl9 | 26.311 | 26 | −36007.26543 | 3.4429 4.8687 | −0.000 | 0.0019 |
| Our DFT code | r2scan+rvv10 | 500 | Li1Pd2Sn2Cl9 | 26.349 | 26 | −36007.25341 | 3.4164 4.8603 | 0.019 | 0.0015 |
| Our DFT code | r2scan+rvv10 | 500 | Li1Pd2Sn2Cl9 | 26.380 | 26 | −36007.25364 | 3.3967 4.8450 | 0.000 | 0.0008 |
| Our DFT code | r2scan+rvv10 | 500 | Li1Pd2Sn2Cl9 | 26.378 | 26 | −36007.25364 | 3.3987 4.8454 | 0.000 | 0.0013 |
| Our DFT code | r2scan+rvv10 | 500 | Li1Pd2Sn2Cl9 | 26.444 | 26 | −36007.23956 | 3.3529 4.8162 | 0.012 | 0.0005 |
| Our DFT code | r2scan+rvv10 | 500 | Li1Pd2Sn2Cl9 | 26.454 | 26 | −36007.23982 | 3.3457 4.8083 | 0.001 | 0.0008 |
| Our DFT code | r2scan+rvv10 | 500 | Li1Pd2Sn2Cl9 | 26.530 | 26 | −36007.22498 | 3.2896 4.7692 | −0.001 | 0.0013 |
| Our DFT code | r2scan+rvv10 | 500 | Li1Pd2Sn2Cl9 | 26.514 | 26 | −36007.22521 | 3.2981 4.7723 | 0.000 | 0.0010 |
| Our DFT code | r2scan+rvv10 | 500 | Li1Pd2Sn2Cl9 | 26.573 | 26 | −36007.21027 | 3.2475 4.7379 | −0.024 | 0.0007 |
| Our DFT code | r2scan+rvv10 | 500 | Li1Pd2Sn2Cl9 | 26.496 | 26 | −36007.21061 | 3.2924 4.7628 | −0.004 | 0.0020 |
| Our DFT code | r2scan+rvv10 | 500 | Li1Pd2Sn2Cl9 | 26.486 | 26 | −36007.21063 | 3.2959 4.7672 | 0.002 | 0.0013 |
| Our DFT code | r2scan+rvv10 | 500 | Li1Pd2Sn2Cl9 | 26.459 | 26 | −36007.19556 | 3.2934 4.7656 | −0.023 | 0.0008 |
| Our DFT code | r2scan+rvv10 | 500 | Li1Pd2Sn2Cl9 | 26.427 | 26 | −36007.19567 | 3.3119 4.7809 | 0.005 | 0.0014 |
| Our DFT code | r2scan+rvv10 | 500 | Li1Pd2Sn2Cl9 | 26.430 | 26 | −36007.19572 | 3.3108 4.7784 | 0.004 | 0.0019 |
| Our DFT code | r2scan+rvv10 | 500 | Li1Pd2Sn2Cl9 | 26.374 | 26 | −36007.17309 | 3.3373 4.7962 | 0.018 | 0.0012 |
| Our DFT code | r2scan+rvv10 | 500 | Li1Pd2Sn2Cl9 | 26.476 | 26 | −36007.17543 | 3.2955 4.7580 | −0.006 | 0.0010 |
| Our DFT code | r2scan+rvv10 | 500 | Li1Pd2Sn2Cl9 | 26.486 | 26 | −36007.17541 | 3.2937 4.7571 | 0.004 | 0.0009 |
| Our DFT code | r2scan+rvv10 | 500 | Li1Pd2Sn2Cl9 | 26.494 | 26 | −36007.17544 | 3.2898 4.7542 | 0.002 | 0.0017 |
| Our DFT code | r2scan+rvv10 | 500 | Li1Pd2Sn2Cl9 | 26.556 | 26 | −36007.14979 | 3.2877 4.7358 | −0.014 | 0.0008 |
| Our DFT code | r2scan+rvv10 | 500 | Li1Pd2Sn2Cl9 | 26.552 | 26 | −36007.15227 | 3.2769 4.7402 | 0.004 | 0.0008 |
| Our DFT code | r2scan+rvv10 | 500 | Li1Pd2Sn2Cl9 | 26.572 | 26 | −36007.15277 | 3.2618 4.7322 | 0.001 | 0.0022 |
| Our DFT code | r2scan+rvv10 | 500 | Li1Pd2Sn2Cl9 | 26.578 | 26 | −36007.15282 | 3.2594 4.7306 | 0.001 | 0.0011 |
| Our DFT code | r2scan+rvv10 | 500 | Li1Pd2Sn2Cl9 | 26.661 | 26 | −36007.12277 | 3.2437 4.6676 | −0.047 | 0.0013 |
| Our DFT code | r2scan+rvv10 | 500 | Li1Pd2Sn2Cl9 | 26.533 | 26 | −36007.12802 | 3.2562 4.7129 | −0.004 | 0.0007 |
| Our DFT code | r2scan+rvv10 | 500 | Li1Pd2Sn2Cl9 | 26.508 | 26 | −36007.12878 | 3.2646 4.7174 | 0.008 | 0.0020 |
| Our DFT code | r2scan+rvv10 | 500 | Li1Pd2Sn2Cl9 | 26.542 | 26 | −36007.12961 | 3.2429 4.6997 | −0.002 | 0.0014 |
| Our DFT code | r2scan+rvv10 | 500 | Li1Pd2Sn2Cl9 | 26.531 | 26 | −36007.12955 | 3.2481 4.7049 | 0.002 | 0.0014 |
| Our DFT code | r2scan+rvv10 | 500 | Li1Pd2Sn2Cl9 | 26.480 | 26 | −36007.09851 | 3.2547 4.7186 | −0.033 | 0.0015 |
| Our DFT code | r2scan+rvv10 | 500 | Li1Pd2Sn2Cl9 | 26.286 | 26 | −36007.09924 | 3.3350 4.7955 | 0.003 | 0.0016 |
| Our DFT code | r2scan+rvv10 | 500 | Li1Pd2Sn2Cl9 | 26.281 | 26 | −36007.10175 | 3.3265 4.7947 | 0.003 | 0.0011 |
| Our DFT code | r2scan+rvv10 | 500 | Li1Pd2Sn2Cl9 | 26.282 | 26 | −36007.10227 | 3.3238 4.7946 | 0.002 | 0.0019 |
| Our DFT code | r2scan+rvv10 | 500 | Li1Pd2Sn2Cl9 | 26.024 | 26 | −36007.04821 | 3.4187 4.9018 | 0.073 | 0.0013 |
| Our DFT code | r2scan+rvv10 | 500 | Li1Pd2Sn2Cl9 | 26.105 | 26 | −36007.04793 | 3.4077 4.8723 | 0.007 | 0.0005 |
| Our DFT code | r2scan+rvv10 | 500 | Li1Pd2Sn2Cl9 | 26.129 | 26 | −36007.04808 | 3.3970 4.8633 | −0.001 | 0.0020 |
| Our DFT code | r2scan+rvv10 | 500 | Li1Pd2Sn2Cl9 | 25.975 | 26 | −36006.96466 | 3.4706 4.9376 | 0.073 | 0.0019 |
| Our DFT code | r2scan+rvv10 | 500 | Li1Pd2Sn2Cl9 | 26.215 | 26 | −36006.96260 | 3.3764 4.8469 | 0.011 | 0.0007 |
| Our DFT code | r2scan+rvv10 | 500 | Li1Pd2Sn2Cl9 | 26.306 | 26 | −36006.96052 | 3.3425 4.8138 | 0.004 | 0.0024 |
| Our DFT code | r2scan+rvv10 | 500 | Li1Pd2Sn2Cl9 | 26.345 | 26 | −36006.95973 | 3.3282 4.7997 | 0.002 | 0.0014 |
| Our DFT code | r2scan+rvv10 | 500 | Li1Pd2Sn2Cl9 | 26.560 | 26 | −36006.85375 | 3.2579 4.7465 | 0.112 | 0.0009 |
| Our DFT code | r2scan+rvv10 | 500 | Li1Pd2Sn2Cl9 | 27.168 | 26 | −36006.85316 | 3.0486 4.5428 | 0.096 | 0.0016 |
| Our DFT code | r2scan+rvv10 | 500 | Li1Pd2Sn2Cl9 | 27.754 | 26 | −36006.85772 | 2.8633 4.3520 | 0.095 | 0.0012 |
| Our DFT code | r2scan+rvv10 | 500 | Li1Pd2Sn2Cl9 | 28.326 | 26 | −36006.86673 | 2.6977 4.1553 | 0.086 | 0.0006 |
| Our DFT code | r2scan+rvv10 | 500 | Li1Pd2Sn2Cl9 | 28.899 | 26 | −36006.89223 | 2.5679 3.9058 | 0.110 | 0.0013 |
| Our DFT code | r2scan+rvv10 | 500 | Li1Pd2Sn2Cl9 | 29.637 | 26 | −36006.89574 | 2.3596 3.6728 | −0.013 | 0.0009 |
| Our DFT code | r2scan+rvv10 | 500 | Li1Pd2Sn2Cl9 | 29.581 | 26 | −36006.90266 | 2.3474 3.6935 | −0.024 | 0.0021 |
| Our DFT code | r2scan+rvv10 | 500 | Li1Pd2Sn2Cl9 | 29.500 | 26 | −36006.91585 | 2.3207 3.7300 | −0.022 | 0.0010 |
| Our DFT code | r2scan+rvv10 | 500 | Li1Pd2Sn2Cl9 | 29.490 | 26 | −36006.92531 | 2.3012 3.7360 | −0.033 | 0.0016 |
| Our DFT code | r2scan+rvv10 | 500 | Li1Pd2Sn2Cl9 | 29.474 | 26 | −36006.93470 | 2.2867 3.7436 | −0.049 | 0.0006 |
| Our DFT code | r2scan+rvv10 | 500 | Li1Pd2Sn2Cl9 | 29.454 | 26 | −36006.94414 | 2.2753 3.7527 | −0.073 | 0.0011 |
| Our DFT code | r2scan+rvv10 | 500 | Li1Pd2Sn2Cl9 | 29.431 | 26 | −36006.95344 | 2.2652 3.7626 | −0.105 | 0.0007 |
| Our DFT code | r2scan+rvv10 | 500 | Li1Pd2Sn2Cl9 | 29.376 | 26 | −36006.96344 | 2.2680 3.7827 | −0.137 | 0.0008 |
